# Infrared spectrum and reflectivity: RbXeF3, polymorph S11

The nominal charges in RbXeF3 are Rb +1, Xe +2 and F -1.

Settings, polymorph S11 of RbXeF3
Our DFT code, 500 eV, 0 K, no spin or spin–orbit coupling; structure and forces: r²SCAN+rVV10; field response: r²SCAN
error bars cover: for a frequency the k-mesh, cutoff, step and force noise, and for strengths the field's k-mesh; never the functional's error or temperature
not calculated: line widths, overtones, free carriers

Strongest infrared lines, then the highest, polymorph S11 of RbXeF3 (12 allowed)
cm⁻¹         symmetry  km/mol per formula unit  share  kinetic energy; motion
470.9        Au        543                      59%    F 77%, Xe 23%; stretches Xe–F out of phase
180.1 ± 0.1  Au        133                      15%    F 76%, Rb 22%
173.3        Au        113                      12%    F 83%, Rb 17%
198.4        Au        76.4                     8%     F 80%; bends XeF₂ groups
208.4        Au        37.8                     4%     F 82%
491.3 ± 0.8  Au        0.684                    0%     F 100%; stretches Xe–F symmetrically
238.1        Au        2.62                     0%     F 87%; bends XeF₂ groups
whole strength: 914 ± 2 km/mol per formula unit (field response in HSE06: 953, unsettled on its k-mesh) (the bar is from the program's estimate for the Born charges)
widest bands in which a diagonal entry of the undamped permittivity is negative (a weak mode's narrow break can end one,
  so the unbroken band may be wider): 471–515 cm⁻¹ along x; 471–537 cm⁻¹ along y; 180–234 cm⁻¹ along z
highest longitudinal mode: 562 cm⁻¹ (17.8 µm)
